# A pull to the peak of the stress for F2-1: Ge2Bi3Sb3F32

Its self-consistent runs. A gap that is reported also takes in k-points off these meshes
| Program | Functional | Cutoff (eV) | Cell | Å³/atom | k-points | Energy (eV) | Band edges on its mesh (eV) | Pressure (GPa) | Largest force (eV/Å) |
| --- | --- | --- | --- | --- | --- | --- | --- | --- | --- |
| Our DFT code | r2scan+rvv10 | 500 | Bi3Ge2Sb3F32 | 14.798 | 19 | −91227.73879 | 0.9608 6.3327 | −0.282 | 0.0020 |
| Our DFT code | r2scan+rvv10 | 500 | Bi3Ge2Sb3F32 | 14.946 | 19 | −91227.72887 | 0.8284 6.2117 | −0.537 | 0.0019 |
| Our DFT code | r2scan+rvv10 | 500 | Bi3Ge2Sb3F32 | 14.946 | 19 | −91227.73059 | 0.8290 6.2077 | −0.572 | 0.0012 |
| Our DFT code | r2scan+rvv10 | 500 | Bi3Ge2Sb3F32 | 14.797 | 19 | −91227.73339 | 0.9553 6.3243 | −0.317 | 0.0018 |
| Our DFT code | r2scan+rvv10 | 500 | Bi3Ge2Sb3F32 | 14.797 | 19 | −91227.73352 | 0.9650 6.3324 | −0.265 | 0.0021 |
| Our DFT code | r2scan+rvv10 | 500 | Bi3Ge2Sb3F32 | 14.797 | 19 | −91227.73677 | 0.9694 6.3353 | −0.246 | 0.0016 |
| Our DFT code | r2scan+rvv10 | 500 | Bi3Ge2Sb3F32 | 14.691 | 19 | −91227.74641 | 1.0343 6.3975 | −0.398 | 0.0008 |
| Our DFT code | r2scan+rvv10 | 500 | Bi3Ge2Sb3F32 | 14.692 | 19 | −91227.74677 | 1.0351 6.4007 | −0.328 | 0.0009 |
| Our DFT code | r2scan+rvv10 | 500 | Bi3Ge2Sb3F32 | 14.637 | 19 | −91227.74782 | 1.0825 6.4396 | −0.329 | 0.0025 |
| Our DFT code | r2scan+rvv10 | 500 | Bi3Ge2Sb3F32 | 14.658 | 19 | −91227.74783 | 1.0639 6.4242 | −0.336 | 0.0008 |
| Our DFT code | r2scan+rvv10 | 500 | Bi3Ge2Sb3F32 | 14.282 | 19 | −91227.21490 | 1.4370 6.6667 | −0.057 | 0.0018 |
| Our DFT code | r2scan+rvv10 | 500 | Bi3Ge2Sb3F32 | 14.516 | 19 | −91227.36882 | 1.1835 6.4953 | −0.690 | 0.0009 |
| Our DFT code | r2scan+rvv10 | 500 | Bi3Ge2Sb3F32 | 14.685 | 19 | −91227.47303 | 1.0369 6.3796 | −0.663 | 0.0025 |
| Our DFT code | r2scan+rvv10 | 500 | Bi3Ge2Sb3F32 | 14.822 | 19 | −91227.54207 | 0.9405 6.2917 | −0.571 | 0.0015 |
| Our DFT code | r2scan+rvv10 | 500 | Bi3Ge2Sb3F32 | 14.945 | 19 | −91227.56503 | 0.8399 6.2046 | −0.571 | 0.0018 |
| Our DFT code | r2scan+rvv10 | 500 | Bi3Ge2Sb3F32 | 15.071 | 19 | −91227.57738 | 0.7666 6.1136 | −0.629 | 0.0019 |
| Our DFT code | r2scan+rvv10 | 500 | Bi3Ge2Sb3F32 | 15.120 | 19 | −91227.58071 | 0.7363 6.0800 | −0.640 | 0.0015 |
| Our DFT code | r2scan+rvv10 | 500 | Bi3Ge2Sb3F32 | 15.085 | 19 | −91227.58131 | 0.7653 6.1074 | −0.592 | 0.0008 |
| Our DFT code | r2scan+rvv10 | 500 | Bi3Ge2Sb3F32 | 15.088 | 19 | −91227.58147 | 0.7623 6.1051 | −0.598 | 0.0012 |
| Our DFT code | r2scan+rvv10 | 500 | Bi3Ge2Sb3F32 | 14.558 | 19 | −91227.66568 | 1.1461 6.4862 | −0.485 | 0.0014 |
| Our DFT code | r2scan+rvv10 | 500 | Bi3Ge2Sb3F32 | 14.731 | 19 | −91227.69906 | 0.9957 6.3612 | −0.526 | 0.0012 |
| Our DFT code | r2scan+rvv10 | 500 | Bi3Ge2Sb3F32 | 14.765 | 19 | −91227.70104 | 0.9685 6.3391 | −0.495 | 0.0024 |
| Our DFT code | r2scan+rvv10 | 500 | Bi3Ge2Sb3F32 | 14.794 | 19 | −91227.70126 | 0.9455 6.3185 | −0.501 | 0.0015 |
| Our DFT code | r2scan+rvv10 | 500 | Bi3Ge2Sb3F32 | 14.927 | 19 | −91227.64075 | 0.8473 6.2173 | −0.610 | 0.0020 |
| Our DFT code | r2scan+rvv10 | 500 | Bi3Ge2Sb3F32 | 14.962 | 19 | −91227.64243 | 0.8320 6.1952 | −0.595 | 0.0020 |
| Our DFT code | r2scan+rvv10 | 500 | Bi3Ge2Sb3F32 | 15.063 | 19 | −91227.63613 | 0.7642 6.1301 | −0.623 | 0.0008 |
| Our DFT code | r2scan+rvv10 | 500 | Bi3Ge2Sb3F32 | 14.971 | 19 | −91227.64354 | 0.8338 6.1921 | −0.564 | 0.0015 |
| Our DFT code | r2scan+rvv10 | 500 | Bi3Ge2Sb3F32 | 14.981 | 19 | −91227.64404 | 0.8291 6.1863 | −0.559 | 0.0020 |
| Our DFT code | r2scan+rvv10 | 500 | Bi3Ge2Sb3F32 | 14.989 | 19 | −91227.64432 | 0.8246 6.1813 | −0.556 | 0.0018 |
| Our DFT code | r2scan+rvv10 | 500 | Bi3Ge2Sb3F32 | 15.166 | 19 | −91227.56849 | 0.6941 6.0511 | −0.667 | 0.0017 |
| Our DFT code | r2scan+rvv10 | 500 | Bi3Ge2Sb3F32 | 15.079 | 19 | −91227.57966 | 0.7641 6.1088 | −0.624 | 0.0019 |
| Our DFT code | r2scan+rvv10 | 500 | Bi3Ge2Sb3F32 | 15.085 | 19 | −91227.58135 | 0.7638 6.1065 | −0.599 | 0.0010 |
| Our DFT code | r2scan+rvv10 | 500 | Bi3Ge2Sb3F32 | 15.180 | 19 | −91227.51731 | 0.7061 6.0337 | −0.593 | 0.0015 |
| Our DFT code | r2scan+rvv10 | 500 | Bi3Ge2Sb3F32 | 15.183 | 19 | −91227.51785 | 0.7046 6.0324 | −0.586 | 0.0009 |
| Our DFT code | r2scan+rvv10 | 500 | Bi3Ge2Sb3F32 | 15.277 | 19 | −91227.45745 | 0.6456 5.9613 | −0.561 | 0.0012 |
| Our DFT code | r2scan+rvv10 | 500 | Bi3Ge2Sb3F32 | 15.261 | 19 | −91227.45744 | 0.6598 5.9726 | −0.542 | 0.0012 |
| Our DFT code | r2scan+rvv10 | 500 | Bi3Ge2Sb3F32 | 15.038 | 19 | −91227.61333 | 0.7937 6.1437 | −0.585 | 0.0021 |
